# More states and competing phases in DFT: VBSO3

DFT here is VASP in r²SCAN+rVV10.

S3, as DFT relaxed it:
P-1; a 5.978, b 6.352, c 8.410, α 90.8, β 101.4, γ 109.5
V 2i 0.315 0.234 0.682
V 2i 0.492 0.184 0.359
B 2i 0.980 0.753 0.648
B 2i 0.142 0.684 0.318
S 2i 0.544 0.273 0.962
S 2i 0.702 0.916 0.926
O 2i 0.782 0.110 0.326
O 2i 0.384 0.820 0.386
O 2i 0.587 0.465 0.337
O 2i 0.920 0.543 0.698
O 2i 0.798 0.824 0.567
O 2i 0.026 0.221 0.733
V has 5 or 6 S/O at 1.71–2.45 Å; B has 3 O at 1.34–1.41 Å; S–S contacts of 1.97 Å.

The relaxation of S3 on the coarser k-mesh, printed by the script:
step   energy/eV  volume/Å³  force/(eV/Å)  pressure/GPa  cycles
   1  -487.86363    588.595        0.9516         0.053      31
   2  -487.80632    600.414        0.8973        -1.235      20
   3  -488.03579    588.614        0.7113        -0.078      17
   4  -488.01923     585.45        0.7873         0.604      17
   5  -488.11642     587.71        0.5014          0.31      16
   6  -488.13611    586.769        0.2785         0.221      16
   7  -488.14782    586.903        0.2196         0.099      16
   8  -488.15066    587.121        0.2152         0.015      16
   9  -488.15586    587.115         0.162         0.079      15
  10  -488.15739    587.206        0.0975         0.054      16
  11    -488.159     587.15        0.0622         0.109      12
  12  -488.15967    588.049        0.0688        -0.053      14
  13  -488.16036    587.747        0.0421         0.044      11
  14  -488.16068    587.705         0.043         0.039      13
  15  -488.16092    587.739        0.0308        -0.008      15

VASP's OSZICAR for S3, on the final 4×3×3 k-mesh:
       N       E                     dE             d eps       ncg     rms          rms(c)
DAV:   1     0.735152039382E+04    0.73515E+04   -0.14814E+05 18040   0.187E+03
DAV:   2     0.111539041428E+04   -0.62361E+04   -0.59048E+04 24592   0.110E+03
DAV:   3    -0.377004328324E+03   -0.14924E+04   -0.13807E+04 31804   0.633E+02
DAV:   4    -0.659684220862E+03   -0.28268E+03   -0.26991E+03 32032   0.350E+02
DAV:   5    -0.694998562614E+03   -0.35314E+02   -0.34100E+02 31352   0.113E+02
DAV:   6    -0.700347114524E+03   -0.53486E+01   -0.51272E+01 31880   0.300E+01    0.725E+01
DAV:   7    -0.491685612104E+03    0.20866E+03   -0.10825E+02 30392   0.910E+01    0.304E+01
DAV:   8    -0.487269688171E+03    0.44159E+01   -0.56984E+01 30872   0.413E+01    0.250E+01
DAV:   9    -0.487649972287E+03   -0.38028E+00   -0.11029E+01 30960   0.255E+01    0.222E+01
DAV:  10    -0.487267862990E+03    0.38211E+00   -0.41133E+00 31392   0.162E+01    0.177E+01
DAV:  11    -0.487872881898E+03   -0.60502E+00   -0.49634E+00 31352   0.124E+01    0.111E+01
DAV:  12    -0.487975877898E+03   -0.10300E+00   -0.90239E-01 31424   0.102E+01    0.720E+00
DAV:  13    -0.487998552700E+03   -0.22675E-01   -0.60669E-01 32040   0.672E+00    0.374E+00
DAV:  14    -0.488072497018E+03   -0.73944E-01   -0.12152E-01 31328   0.316E+00    0.228E+00
DAV:  15    -0.488121822999E+03   -0.49326E-01   -0.11782E-01 31296   0.271E+00    0.169E+00
DAV:  16    -0.488132108399E+03   -0.10285E-01   -0.34220E-02 31560   0.116E+00    0.154E+00
DAV:  17    -0.488153297761E+03   -0.21189E-01   -0.68370E-02 31456   0.146E+00    0.131E+00
DAV:  18    -0.488166011995E+03   -0.12714E-01   -0.74883E-02 31688   0.158E+00    0.108E+00
DAV:  19    -0.488171911317E+03   -0.58993E-02   -0.71342E-02 31328   0.182E+00    0.585E-01
DAV:  20    -0.488175403511E+03   -0.34922E-02   -0.12906E-02 31368   0.736E-01    0.367E-01
DAV:  21    -0.488177174949E+03   -0.17714E-02   -0.38995E-03 31616   0.458E-01    0.215E-01
DAV:  22    -0.488178064894E+03   -0.88994E-03   -0.24223E-03 31616   0.320E-01    0.127E-01
DAV:  23    -0.488178223231E+03   -0.15834E-03   -0.49555E-04 30112   0.157E-01    0.913E-02
DAV:  24    -0.488178508472E+03   -0.28524E-03   -0.18752E-03 21336   0.227E-01    0.602E-02
DAV:  25    -0.488178631930E+03   -0.12346E-03   -0.54740E-04 27424   0.110E-01    0.490E-02
DAV:  26    -0.488178720215E+03   -0.88285E-04   -0.39949E-04 17160   0.974E-02    0.403E-02
DAV:  27    -0.488178750250E+03   -0.30035E-04   -0.38630E-04 19584   0.975E-02    0.290E-02
DAV:  28    -0.488178769787E+03   -0.19537E-04   -0.35151E-04 22784   0.867E-02    0.150E-02
DAV:  29    -0.488178775826E+03   -0.60386E-05   -0.57621E-05 14664   0.541E-02
   1 F= -.48817878E+03 E0= -.48817878E+03  d E =-.354089E-13  mag=    12.0000

S4, as DFT relaxed it:
P1; a 5.962, b 10.030, c 10.657, α 71.2, β 86.5, γ 76.0
V 0.098 0.209 0.975
V 0.971 0.522 0.339
V 0.902 0.792 0.026
V 0.030 0.479 0.661
V 0.599 0.709 0.474
V 0.471 0.022 0.839
V 0.402 0.291 0.526
V 0.530 0.979 0.161
B 0.527 0.452 0.695
B 0.399 0.750 0.067
B 0.474 0.548 0.304
B 0.602 0.251 0.934
B 0.027 0.952 0.196
B 0.900 0.250 0.567
B 0.974 0.048 0.805
B 0.102 0.750 0.434
S 0.125 0.406 0.069
S 0.056 0.654 0.763
S 0.874 0.596 0.930
S 0.943 0.347 0.236
S 0.626 0.905 0.570
S 0.558 0.153 0.264
S 0.376 0.095 0.431
S 0.445 0.846 0.737
O 0.320 0.464 0.357
O 0.537 0.852 0.030
O 0.681 0.537 0.643
O 0.940 0.655 0.191
O 0.464 0.149 0.970
O 0.547 0.367 0.823
O 0.355 0.447 0.617
O 0.787 0.233 0.008
O 0.645 0.554 0.383
O 0.061 0.345 0.810
O 0.213 0.768 0.993
O 0.455 0.633 0.176
O 0.820 0.964 0.857
O 0.037 0.352 0.530
O 0.181 0.037 0.144
O 0.440 0.155 0.690
O 0.964 0.648 0.470
O 0.045 0.867 0.324
O 0.855 0.947 0.117
O 0.288 0.732 0.507
O 0.145 0.054 0.883
O 0.561 0.846 0.310
O 0.713 0.268 0.494
O 0.958 0.132 0.676
V has 6 S/O at 1.70–2.53 Å; B has 3 O at 1.34–1.41 Å; S–S contacts of 2.02–2.26 Å.

The relaxation of S4 on the coarser k-mesh, printed by the script:
step   energy/eV  volume/Å³  force/(eV/Å)  pressure/GPa  cycles
   1  -487.64151     584.23        0.9327         0.154      33
   2  -487.60483    595.986        0.8673        -1.216      19
   3  -487.80549    584.979        0.6194         0.094      15
   4  -487.83265    585.138        0.3711         0.167      20
   5  -487.85353    583.991        0.2343         0.231      18
   6  -487.85942    585.097        0.1429        -0.122      22
   7  -487.86852    584.663        0.2047         0.012      18
   8  -487.88533    584.374        0.4759         0.107      21
   9  -487.79383    583.722        0.8922         0.622      16
  10  -487.90308    584.451         0.473          0.14      16
  11  -487.90244    584.977        0.5351         0.124      16
  12  -487.92714     584.91        0.2961         0.124      13
  13   -487.9335    585.069        0.2864          0.09      12
  14  -487.94044    585.334        0.1957         0.036      12
  15  -487.94045    585.334        0.1981        -0.001      29
  16  -487.86678    597.111        0.1797        -1.381      15
  17  -487.94181    584.647         0.093         0.111      14
  18  -487.94347    585.454         0.055          0.05      12
  19    -487.942    584.872        0.1595         0.033      10
  20  -487.94434    585.633         0.049        -0.034      13
  21  -487.94379    584.583         0.075         0.153      11
  22  -487.94442    585.343        0.0269         0.056      13

VASP's OSZICAR for S4, on the final 4×3×3 k-mesh:
       N       E                     dE             d eps       ncg     rms          rms(c)
DAV:   1     0.729197333864E+04    0.72920E+04   -0.14908E+05 18110   0.186E+03
DAV:   2     0.107575771503E+04   -0.62162E+04   -0.58854E+04 24560   0.109E+03
DAV:   3    -0.392144797190E+03   -0.14679E+04   -0.13577E+04 32030   0.614E+02
DAV:   4    -0.660208752404E+03   -0.26806E+03   -0.25631E+03 31990   0.332E+02
DAV:   5    -0.693468187064E+03   -0.33259E+02   -0.32059E+02 31690   0.101E+02
DAV:   6    -0.698399403327E+03   -0.49312E+01   -0.47143E+01 31790   0.305E+01    0.723E+01
DAV:   7    -0.491932225301E+03    0.20647E+03   -0.11064E+02 29640   0.907E+01    0.308E+01
DAV:   8    -0.487084479307E+03    0.48477E+01   -0.56521E+01 30720   0.410E+01    0.248E+01
DAV:   9    -0.487459597574E+03   -0.37512E+00   -0.10450E+01 30710   0.250E+01    0.246E+01
DAV:  10    -0.486742357578E+03    0.71724E+00   -0.93196E+00 31170   0.169E+01    0.187E+01
DAV:  11    -0.487405818415E+03   -0.66346E+00   -0.55272E+00 30820   0.121E+01    0.118E+01
DAV:  12    -0.487625311633E+03   -0.21949E+00   -0.17172E+00 31710   0.109E+01    0.760E+00
DAV:  13    -0.487715477464E+03   -0.90166E-01   -0.80886E-01 32380   0.656E+00    0.457E+00
DAV:  14    -0.487824151853E+03   -0.10867E+00   -0.32902E-01 31970   0.362E+00    0.299E+00
DAV:  15    -0.487891560013E+03   -0.67408E-01   -0.23426E-01 31680   0.315E+00    0.233E+00
DAV:  16    -0.487917532959E+03   -0.25973E-01   -0.83369E-02 32140   0.148E+00    0.197E+00
DAV:  17    -0.487943323295E+03   -0.25790E-01   -0.12819E-01 31210   0.215E+00    0.135E+00
DAV:  18    -0.487954357338E+03   -0.11034E-01   -0.85122E-02 31810   0.146E+00    0.106E+00
DAV:  19    -0.487959032737E+03   -0.46754E-02   -0.33385E-02 31980   0.113E+00    0.689E-01
DAV:  20    -0.487963504867E+03   -0.44721E-02   -0.16517E-02 31800   0.813E-01    0.427E-01
DAV:  21    -0.487964719835E+03   -0.12150E-02   -0.36182E-03 31790   0.457E-01    0.259E-01
DAV:  22    -0.487965494846E+03   -0.77501E-03   -0.21961E-03 32110   0.328E-01    0.128E-01
DAV:  23    -0.487965795519E+03   -0.30067E-03   -0.10746E-03 31920   0.179E-01    0.877E-02
DAV:  24    -0.487966019150E+03   -0.22363E-03   -0.11212E-03 23550   0.147E-01    0.665E-02
DAV:  25    -0.487966123711E+03   -0.10456E-03   -0.58385E-04 24480   0.976E-02    0.545E-02
DAV:  26    -0.487966214593E+03   -0.90883E-04   -0.93286E-04 22040   0.129E-01    0.401E-02
DAV:  27    -0.487966246118E+03   -0.31525E-04   -0.44866E-04 23930   0.834E-02    0.311E-02
DAV:  28    -0.487966245871E+03    0.24735E-06   -0.98376E-05 16460   0.722E-02
   1 F= -.48796625E+03 E0= -.48796625E+03  d E =-.227876E-23  mag=    12.0001

S5, as DFT relaxed it:
P1; a 5.978, b 6.355, c 8.398, α 90.7, β 101.4, γ 109.6
V 0.413 0.317 0.677
V 0.592 0.269 0.354
V 0.784 0.851 0.313
V 0.606 0.899 0.636
B 0.079 0.837 0.643
B 0.241 0.768 0.313
B 0.119 0.332 0.347
B 0.957 0.401 0.677
S 0.644 0.359 0.957
S 0.802 0.999 0.921
S 0.554 0.814 0.033
S 0.398 0.169 0.069
O 0.881 0.194 0.321
O 0.483 0.905 0.381
O 0.317 0.974 0.669
O 0.686 0.550 0.332
O 0.715 0.265 0.609
O 0.019 0.627 0.694
O 0.898 0.908 0.562
O 0.125 0.306 0.728
O 0.301 0.260 0.428
O 0.511 0.620 0.657
O 0.073 0.863 0.262
O 0.179 0.542 0.298
V has 5 or 6 S/O at 1.70–2.45 Å; B has 3 O at 1.34–1.41 Å; S–S contacts of 1.97 Å.

The relaxation of S5 on the coarser k-mesh, printed by the script:
step   energy/eV  volume/Å³  force/(eV/Å)  pressure/GPa  cycles
   1   -243.8181    293.806        0.9719         0.147      31
   2  -243.80188    299.714        0.9283        -1.172      20
   3  -243.91623    294.525        0.6908        -0.093      17
   4  -243.92567    293.569        0.7447         0.845      16
   5   -243.9721    294.871        0.3481         0.182      13
   6  -243.97954    294.494        0.2609        -0.054      14
   7  -243.98352    294.204        0.1878         0.131      12
   8  -243.98424    294.257        0.1708         0.212      13
   9  -243.98727    294.521        0.0998         0.091      14
  10  -243.98864    294.333        0.0899         0.069      13
  11  -243.99001    294.318        0.0531         0.098      14
  12  -243.99077     294.46        0.0473         0.143      15
  13  -243.99118    294.559        0.0352         0.098      14
  14  -244.07049    294.559        0.2082        -0.016      30
  15  -244.05106    288.699        0.1597         1.385      17
  16  -244.07597    293.983        0.2398        -0.126      17
  17  -244.08141    293.399        0.0746         0.129      15
  18  -244.08326    293.573        0.0386         0.094      13

VASP's OSZICAR for S5, on the final 4×4×3 k-mesh:
       N       E                     dE             d eps       ncg     rms          rms(c)
DAV:   1     0.351974326941E+04    0.35197E+04   -0.75564E+04 12616   0.183E+03
DAV:   2     0.443723068325E+03   -0.30760E+04   -0.29138E+04 17352   0.105E+03
DAV:   3    -0.224082746076E+03   -0.66781E+03   -0.61889E+03 21255   0.531E+02
DAV:   4    -0.335968256266E+03   -0.11189E+03   -0.10732E+03 22304   0.280E+02
DAV:   5    -0.348741436302E+03   -0.12773E+02   -0.12265E+02 21952   0.753E+01
DAV:   6    -0.350494000403E+03   -0.17526E+01   -0.16800E+01 22280   0.306E+01    0.514E+01
DAV:   7    -0.246064438909E+03    0.10443E+03   -0.51530E+01 21008   0.889E+01    0.215E+01
DAV:   8    -0.243723917286E+03    0.23405E+01   -0.25128E+01 21464   0.383E+01    0.174E+01
DAV:   9    -0.243787105057E+03   -0.63188E-01   -0.57410E+00 22128   0.211E+01    0.152E+01
DAV:  10    -0.243641062237E+03    0.14604E+00   -0.35589E+00 21896   0.131E+01    0.123E+01
DAV:  11    -0.243934645986E+03   -0.29358E+00   -0.28560E+00 21808   0.116E+01    0.776E+00
DAV:  12    -0.243971218437E+03   -0.36572E-01   -0.46627E-01 22080   0.872E+00    0.499E+00
DAV:  13    -0.244000500138E+03   -0.29282E-01   -0.37192E-01 22256   0.652E+00    0.237E+00
DAV:  14    -0.244032437986E+03   -0.31938E-01   -0.65034E-02 21832   0.254E+00    0.156E+00
DAV:  15    -0.244057670650E+03   -0.25233E-01   -0.88893E-02 21800   0.250E+00    0.117E+00
DAV:  16    -0.244063665789E+03   -0.59951E-02   -0.21685E-02 22096   0.100E+00    0.106E+00
DAV:  17    -0.244074825450E+03   -0.11160E-01   -0.83278E-02 21776   0.192E+00    0.833E-01
DAV:  18    -0.244078538905E+03   -0.37135E-02   -0.34377E-02 22104   0.121E+00    0.686E-01
DAV:  19    -0.244080760728E+03   -0.22218E-02   -0.25353E-02 22192   0.160E+00    0.353E-01
DAV:  20    -0.244082131572E+03   -0.13708E-02   -0.82793E-03 21808   0.703E-01    0.219E-01
DAV:  21    -0.244082758449E+03   -0.62688E-03   -0.33419E-03 22368   0.508E-01    0.124E-01
DAV:  22    -0.244082988991E+03   -0.23054E-03   -0.61538E-04 21832   0.253E-01    0.758E-02
DAV:  23    -0.244083119658E+03   -0.13067E-03   -0.14583E-03 19200   0.239E-01    0.476E-02
DAV:  24    -0.244083173935E+03   -0.54278E-04   -0.27678E-04 19312   0.104E-01    0.345E-02
DAV:  25    -0.244083225327E+03   -0.51392E-04   -0.58205E-04 13488   0.128E-01    0.278E-02
DAV:  26    -0.244083249041E+03   -0.23714E-04   -0.22506E-04 16440   0.832E-02    0.219E-02
DAV:  27    -0.244083254839E+03   -0.57980E-05   -0.21907E-04 11688   0.895E-02    0.137E-02
DAV:  28    -0.244083260491E+03   -0.56526E-05   -0.17890E-04 15264   0.760E-02    0.904E-03
DAV:  29    -0.244083264570E+03   -0.40785E-05   -0.14521E-05 10944   0.478E-02
   1 F= -.24408326E+03 E0= -.24408326E+03  d E =-.325828E-12  mag=     6.0000

S6, as DFT relaxed it:
P-1; a 5.964, b 6.324, c 8.391, α 91.7, β 99.9, γ 109.4
V 2i 0.307 0.235 0.183
V 2i 0.492 0.183 0.860
B 2i 0.978 0.757 0.148
B 2i 0.148 0.683 0.816
S 2i 0.530 0.336 0.474
S 2i 0.710 0.889 0.417
O 2i 0.783 0.107 0.821
O 2i 0.388 0.822 0.881
O 2i 0.595 0.465 0.846
O 2i 0.912 0.544 0.192
O 2i 0.802 0.830 0.064
O 2i 0.020 0.226 0.239
V has 6 S/O at 1.70–2.53 Å; B has 3 O at 1.34–1.41 Å; S–S contacts of 2.02–2.26 Å.

The relaxation of S6 on the coarser k-mesh, printed by the script:
step   energy/eV  volume/Å³  force/(eV/Å)  pressure/GPa  cycles
   1  -243.72117    292.038        0.9694         0.204       5
   2  -243.70312    297.915        0.8981        -1.167      19
   3  -243.79463     292.71        0.5754          0.03      19
   4  -243.80778    292.752        0.3837         0.239      22
   5  -243.81712    292.487        0.1963         0.185      19
   6  -243.82014    292.829         0.131        -0.094      17
   7    -243.827    292.673        0.2611        -0.103      18
   8  -243.67705    292.075        1.3335         0.343      19
   9   -243.8361    292.541        0.3998         0.019      21
  10  -243.55005    291.622        2.1045         1.865      19
  11  -243.84484    292.734        0.4468         0.024      19
  12   -243.8419    292.763        0.4203         0.398      16
  13  -243.85896    292.673        0.3694         0.225      12
  14  -243.86541    292.772        0.3507         0.373      15
  15  -243.87356    292.759        0.2434         0.326      11
  16  -243.88727    293.299        0.0827         0.003      15
  17  -243.88781    293.138        0.0488         0.037      12
  18   -243.8883    293.102        0.0174         0.102      13
  19  -243.96578    293.102        0.2693        -0.005      30
  20  -243.94057    287.273        0.2815         1.453      14
  21  -243.97275    292.656        0.1201         0.004      15
  22  -243.97799    292.371        0.0572         0.166      11
  23  -243.97866    292.709        0.0139         0.007      14

VASP's OSZICAR for S6, on the final 4×4×3 k-mesh:
       N       E                     dE             d eps       ncg     rms          rms(c)
DAV:   1     0.353328655907E+04    0.35333E+04   -0.75625E+04 12576   0.183E+03
DAV:   2     0.442530340388E+03   -0.30908E+04   -0.29273E+04 17528   0.105E+03
DAV:   3    -0.222348206146E+03   -0.66488E+03   -0.61588E+03 21214   0.531E+02
DAV:   4    -0.334771217677E+03   -0.11242E+03   -0.10776E+03 22352   0.280E+02
DAV:   5    -0.347649358689E+03   -0.12878E+02   -0.12336E+02 21912   0.743E+01
DAV:   6    -0.349458727746E+03   -0.18094E+01   -0.17270E+01 22336   0.308E+01    0.512E+01
DAV:   7    -0.246176622891E+03    0.10328E+03   -0.54228E+01 21000   0.891E+01    0.217E+01
DAV:   8    -0.243641849696E+03    0.25348E+01   -0.25350E+01 21488   0.387E+01    0.174E+01
DAV:   9    -0.243825998572E+03   -0.18415E+00   -0.56995E+00 21888   0.228E+01    0.183E+01
DAV:  10    -0.243295753191E+03    0.53025E+00   -0.54394E+00 21976   0.150E+01    0.127E+01
DAV:  11    -0.243684276826E+03   -0.38852E+00   -0.25318E+00 21624   0.115E+01    0.811E+00
DAV:  12    -0.243813111183E+03   -0.12883E+00   -0.12174E+00 22232   0.119E+01    0.422E+00
DAV:  13    -0.243873199275E+03   -0.60088E-01   -0.29338E-01 21952   0.417E+00    0.258E+00
DAV:  14    -0.243921121723E+03   -0.47922E-01   -0.15902E-01 21464   0.373E+00    0.201E+00
DAV:  15    -0.243942147197E+03   -0.21025E-01   -0.60273E-02 21920   0.174E+00    0.170E+00
DAV:  16    -0.243954574858E+03   -0.12428E-01   -0.38690E-02 21848   0.158E+00    0.132E+00
DAV:  17    -0.243971086649E+03   -0.16512E-01   -0.15180E-01 21664   0.271E+00    0.917E-01
DAV:  18    -0.243974690390E+03   -0.36037E-02   -0.29285E-02 22264   0.141E+00    0.597E-01
DAV:  19    -0.243977072025E+03   -0.23816E-02   -0.15342E-02 22200   0.104E+00    0.288E-01
DAV:  20    -0.243977874858E+03   -0.80283E-03   -0.17226E-03 21800   0.402E-01    0.161E-01
DAV:  21    -0.243978300005E+03   -0.42515E-03   -0.17257E-03 21888   0.311E-01    0.749E-02
DAV:  22    -0.243978442862E+03   -0.14286E-03   -0.59248E-04 21840   0.162E-01    0.559E-02
DAV:  23    -0.243978535795E+03   -0.92933E-04   -0.40504E-04 14040   0.128E-01    0.418E-02
DAV:  24    -0.243978596689E+03   -0.60895E-04   -0.39364E-04 18400   0.103E-01    0.345E-02
DAV:  25    -0.243978630155E+03   -0.33465E-04   -0.26497E-04 12440   0.966E-02    0.258E-02
DAV:  26    -0.243978646514E+03   -0.16359E-04   -0.14561E-04 13592   0.713E-02    0.176E-02
DAV:  27    -0.243978652533E+03   -0.60196E-05   -0.17397E-04 13872   0.828E-02    0.876E-03
DAV:  28    -0.243978655189E+03   -0.26563E-05   -0.43867E-05 10920   0.516E-02
   1 F= -.24397866E+03 E0= -.24397866E+03  d E =-.176265E-21  mag=     6.0000

S8, as DFT relaxed it:
P-1; a 5.977, b 6.352, c 8.402, α 90.8, β 101.4, γ 109.5
V 2i 0.314 0.233 0.182
V 2i 0.493 0.185 0.859
B 2i 0.980 0.753 0.148
B 2i 0.142 0.684 0.818
S 2i 0.543 0.273 0.463
S 2i 0.702 0.916 0.426
O 2i 0.782 0.110 0.826
O 2i 0.384 0.820 0.886
O 2i 0.588 0.465 0.838
O 2i 0.920 0.542 0.197
O 2i 0.799 0.824 0.067
O 2i 0.026 0.221 0.234
V has 5 or 6 S/O at 1.70–2.44 Å; B has 3 O at 1.34–1.41 Å; S–S contacts of 1.97 Å.

The relaxation of S8 on the coarser k-mesh, printed by the script:
step   energy/eV  volume/Å³  force/(eV/Å)  pressure/GPa  cycles
   1  -243.79302    293.004        0.8948          0.21      30
   2  -243.77755    298.894        0.8162        -1.121      18
   3  -243.85947    294.301        0.7341        -0.554      17
   4  -243.91091    294.501        0.5998         0.363      17
   5  -243.94393    293.999        0.3965         0.659      14
   6  -243.96333    294.204        0.2733         0.164      14
   7  -243.97571    293.849        0.1978         0.165      15
   8  -243.98579    294.221         0.159         0.127      15
   9  -243.99082    294.532        0.0338         0.032      15
  10   -244.0711    294.532        0.2036        -0.039      30
  11  -244.04878    288.674        0.1882         1.336      15
  12  -244.07897    293.406        0.1521         0.086      14
  13  -244.08117    293.994        0.1395        -0.086      16
  14  -244.08304    293.547        0.0499         0.114      11
  15  -244.08364    293.659         0.009         0.042      15

VASP's OSZICAR for S8, on the final 4×4×3 k-mesh:
       N       E                     dE             d eps       ncg     rms          rms(c)
DAV:   1     0.352047131673E+04    0.35205E+04   -0.75690E+04 12576   0.183E+03
DAV:   2     0.440576526140E+03   -0.30799E+04   -0.29141E+04 17528   0.106E+03
DAV:   3    -0.223213826557E+03   -0.66379E+03   -0.61517E+03 21224   0.533E+02
DAV:   4    -0.335889612243E+03   -0.11268E+03   -0.10801E+03 22376   0.280E+02
DAV:   5    -0.348721520284E+03   -0.12832E+02   -0.12307E+02 21912   0.742E+01
DAV:   6    -0.350511657646E+03   -0.17901E+01   -0.17127E+01 22344   0.305E+01    0.514E+01
DAV:   7    -0.246056156404E+03    0.10446E+03   -0.51423E+01 21008   0.889E+01    0.215E+01
DAV:   8    -0.243726645209E+03    0.23295E+01   -0.25136E+01 21392   0.382E+01    0.174E+01
DAV:   9    -0.243790609121E+03   -0.63964E-01   -0.58572E+00 22112   0.213E+01    0.152E+01
DAV:  10    -0.243617161956E+03    0.17345E+00   -0.31601E+00 22000   0.140E+01    0.119E+01
DAV:  11    -0.243930309505E+03   -0.31315E+00   -0.20677E+00 21624   0.104E+01    0.736E+00
DAV:  12    -0.243956851109E+03   -0.26542E-01   -0.68147E-01 22512   0.103E+01    0.335E+00
DAV:  13    -0.243995445268E+03   -0.38594E-01   -0.12638E-01 21960   0.333E+00    0.193E+00
DAV:  14    -0.244044199986E+03   -0.48755E-01   -0.13568E-01 21400   0.352E+00    0.132E+00
DAV:  15    -0.244050618582E+03   -0.64186E-02   -0.24552E-02 21728   0.109E+00    0.122E+00
DAV:  16    -0.244059541268E+03   -0.89227E-02   -0.27505E-02 22192   0.118E+00    0.112E+00
DAV:  17    -0.244076435872E+03   -0.16895E-01   -0.16370E-01 21552   0.238E+00    0.103E+00
DAV:  18    -0.244076865470E+03   -0.42960E-03   -0.19180E-02 22256   0.131E+00    0.721E-01
DAV:  19    -0.244080390395E+03   -0.35249E-02   -0.59439E-02 21552   0.180E+00    0.354E-01
DAV:  20    -0.244082236769E+03   -0.18464E-02   -0.80637E-03 21856   0.696E-01    0.195E-01
DAV:  21    -0.244083052964E+03   -0.81620E-03   -0.16038E-03 22056   0.323E-01    0.105E-01
DAV:  22    -0.244083295072E+03   -0.24211E-03   -0.15970E-03 20456   0.247E-01    0.649E-02
DAV:  23    -0.244083460119E+03   -0.16505E-03   -0.13227E-03 19336   0.187E-01    0.539E-02
DAV:  24    -0.244083566166E+03   -0.10605E-03   -0.12056E-03 15944   0.183E-01    0.404E-02
DAV:  25    -0.244083606935E+03   -0.40769E-04   -0.49868E-04 17400   0.128E-01    0.313E-02
DAV:  26    -0.244083624696E+03   -0.17762E-04   -0.57150E-04 15256   0.132E-01    0.167E-02
DAV:  27    -0.244083635792E+03   -0.11096E-04   -0.11339E-04 14656   0.675E-02    0.861E-03
DAV:  28    -0.244083638929E+03   -0.31371E-05   -0.12449E-05  8488   0.449E-02
   1 F= -.24408364E+03 E0= -.24408364E+03  d E =-.139758E-11  mag=     6.0000

S10, as DFT relaxed it:
P-1; a 5.942, b 6.359, c 8.333, α 92.0, β 99.6, γ 109.5
V 2i 0.312 0.254 0.175
V 2i 0.488 0.162 0.854
B 2i 0.984 0.758 0.149
B 2i 0.144 0.679 0.815
S 2i 0.533 0.342 0.473
S 2i 0.709 0.891 0.419
O 2i 0.778 0.099 0.820
O 2i 0.387 0.811 0.885
O 2i 0.598 0.468 0.840
O 2i 0.926 0.548 0.196
O 2i 0.805 0.825 0.062
O 2i 0.012 0.218 0.239
V has 6 S/O at 1.68–2.56 Å; B has 3 O at 1.33–1.42 Å; S–S contacts of 2.04–2.22 Å.

The relaxation of S10 on the coarser k-mesh, printed by the script:
step   energy/eV  volume/Å³  force/(eV/Å)  pressure/GPa  cycles
   1  -243.70809    291.445         0.918         0.241      28
   2  -243.68637    297.311        0.8429        -1.124      14
   3  -243.75847    292.485        0.3377         -0.23      41
   4  -243.76751    292.291        0.1888         0.174      15
   5  -243.77764    291.338        0.1064         0.299      16
   6  -243.77928    292.359        0.1072        -0.182      20
   7  -243.78295    292.015        0.0166          0.06      12
   8  -243.84296    292.015        0.1911        -0.049      31
   9  -243.81812    286.211        0.1831         1.361      14
  10  -243.84675    291.137        0.0792         0.134      25
  11  -243.84926     291.29        0.0188         0.052      23

VASP's OSZICAR for S10, on the final 4×4×3 k-mesh:
       N       E                     dE             d eps       ncg     rms          rms(c)
DAV:   1     0.353038460449E+04    0.35304E+04   -0.75708E+04 12608   0.184E+03
DAV:   2     0.439893499319E+03   -0.30905E+04   -0.29266E+04 17344   0.105E+03
DAV:   3    -0.222456954781E+03   -0.66235E+03   -0.61453E+03 21227   0.532E+02
DAV:   4    -0.334180332387E+03   -0.11172E+03   -0.10700E+03 22256   0.280E+02
DAV:   5    -0.347288178714E+03   -0.13108E+02   -0.12564E+02 22000   0.772E+01
DAV:   6    -0.349101988049E+03   -0.18138E+01   -0.17235E+01 22192   0.305E+01    0.513E+01
DAV:   7    -0.246246791353E+03    0.10286E+03   -0.51717E+01 21000   0.894E+01    0.222E+01
DAV:   8    -0.244173458888E+03    0.20733E+01   -0.28423E+01 21856   0.402E+01    0.191E+01
DAV:   9    -0.243976768948E+03    0.19669E+00   -0.65626E+00 21480   0.254E+01    0.170E+01
DAV:  10    -0.243558463912E+03    0.41831E+00   -0.34131E+00 21888   0.150E+01    0.115E+01
DAV:  11    -0.243747778483E+03   -0.18931E+00   -0.22789E+00 21824   0.116E+01    0.606E+00
DAV:  12    -0.243805374988E+03   -0.57597E-01   -0.42365E-01 22136   0.784E+00    0.272E+00
DAV:  13    -0.243837804803E+03   -0.32430E-01   -0.11980E-01 22216   0.298E+00    0.102E+00
DAV:  14    -0.243847464790E+03   -0.96600E-02   -0.33664E-02 21440   0.189E+00    0.470E-01
DAV:  15    -0.243847708476E+03   -0.24369E-03   -0.92674E-03 21952   0.947E-01    0.267E-01
DAV:  16    -0.243848879625E+03   -0.11711E-02   -0.25269E-03 21728   0.434E-01    0.145E-01
DAV:  17    -0.243849164164E+03   -0.28454E-03   -0.68428E-04 21576   0.245E-01    0.762E-02
DAV:  18    -0.243849226081E+03   -0.61916E-04   -0.12800E-04 19664   0.130E-01    0.375E-02
DAV:  19    -0.243849244395E+03   -0.18314E-04   -0.53577E-05 13952   0.798E-02    0.216E-02
DAV:  20    -0.243849249232E+03   -0.48375E-05   -0.24877E-05 10912   0.587E-02
   1 F= -.24384925E+03 E0= -.24384925E+03  d E =-.453590E-17  mag=     5.9999

S16, as DFT relaxed it:
P-1; a 6.030, b 6.291, c 8.728, α 94.8, β 106.4, γ 109.2
V 2i 0.844 0.254 0.679
V 2i 0.971 0.163 0.356
B 2i 0.500 0.769 0.645
B 2i 0.613 0.662 0.321
S 2i 0.096 0.269 0.957
S 2i 0.242 0.034 0.933
O 2i 0.263 0.094 0.338
O 2i 0.867 0.803 0.390
O 2i 0.050 0.437 0.324
O 2i 0.455 0.570 0.701
O 2i 0.301 0.826 0.568
O 2i 0.563 0.248 0.722
V has 5 or 6 S/O at 1.70–2.48 Å; B has 3 O at 1.34–1.41 Å; S–S contacts of 1.98 Å.

The relaxation of S16 on the coarser k-mesh, printed by the script:
step   energy/eV  volume/Å³  force/(eV/Å)  pressure/GPa  cycles
   1  -243.71214    296.492        0.8683         0.017      54
   2  -243.69152    302.442        0.8094        -1.058      21
   3  -243.80865    295.288        0.5549         0.116      18
   4   -243.8103    294.318        0.4815         0.585      18
   5  -243.83939    294.755        0.2965         0.251      14
   6  -243.84412    294.808        0.1689        -0.084      11
   7  -243.85104    294.646        0.0981         0.087      16
   8  -243.85165     294.56        0.0615         0.049      15
   9   -243.8522    294.234        0.0121         0.044      15

VASP's OSZICAR for S16, on the final 4×4×3 k-mesh:
       N       E                     dE             d eps       ncg     rms          rms(c)
DAV:   1     0.352821798632E+04    0.35282E+04   -0.75603E+04 12560   0.183E+03
DAV:   2     0.446159684055E+03   -0.30821E+04   -0.29164E+04 17320   0.105E+03
DAV:   3    -0.222291417334E+03   -0.66845E+03   -0.61987E+03 21258   0.533E+02
DAV:   4    -0.335554356878E+03   -0.11326E+03   -0.10872E+03 22288   0.281E+02
DAV:   5    -0.348467914277E+03   -0.12914E+02   -0.12412E+02 21928   0.760E+01
DAV:   6    -0.350231317425E+03   -0.17634E+01   -0.16853E+01 22248   0.307E+01    0.515E+01
DAV:   7    -0.245939565562E+03    0.10429E+03   -0.51673E+01 21000   0.894E+01    0.217E+01
DAV:   8    -0.243686041892E+03    0.22535E+01   -0.25650E+01 21448   0.388E+01    0.182E+01
DAV:   9    -0.243908006676E+03   -0.22196E+00   -0.83257E+00 21760   0.244E+01    0.171E+01
DAV:  10    -0.243370832649E+03    0.53717E+00   -0.34335E+00 22016   0.153E+01    0.117E+01
DAV:  11    -0.243714737062E+03   -0.34390E+00   -0.23268E+00 21520   0.119E+01    0.742E+00
DAV:  12    -0.243731497427E+03   -0.16760E-01   -0.58150E-01 22472   0.929E+00    0.366E+00
DAV:  13    -0.243764581793E+03   -0.33084E-01   -0.16055E-01 22016   0.398E+00    0.190E+00
DAV:  14    -0.243807424267E+03   -0.42842E-01   -0.14157E-01 21616   0.348E+00    0.130E+00
DAV:  15    -0.243810501525E+03   -0.30773E-02   -0.17340E-02 20392   0.896E-01    0.126E+00
DAV:  16    -0.243812041380E+03   -0.15399E-02   -0.32001E-03 22136   0.557E-01    0.123E+00
DAV:  17    -0.243848316683E+03   -0.36275E-01   -0.31778E-01 21832   0.346E+00    0.148E+00
DAV:  18    -0.243851320712E+03   -0.30040E-02   -0.22453E-02 21776   0.105E+00    0.139E+00
DAV:  19    -0.243849120638E+03    0.22001E-02   -0.50729E-02 21848   0.192E+00    0.931E-01
DAV:  20    -0.243852750822E+03   -0.36302E-02   -0.40133E-02 22104   0.142E+00    0.596E-01
DAV:  21    -0.243857567000E+03   -0.48162E-02   -0.32226E-02 22240   0.115E+00    0.358E-01
DAV:  22    -0.243859395248E+03   -0.18282E-02   -0.95178E-03 22616   0.573E-01    0.261E-01
DAV:  23    -0.243860464370E+03   -0.10691E-02   -0.10412E-02 22152   0.635E-01    0.181E-01
DAV:  24    -0.243861378252E+03   -0.91388E-03   -0.14253E-02 21784   0.661E-01    0.144E-01
DAV:  25    -0.243861640112E+03   -0.26186E-03   -0.83583E-04 22184   0.202E-01    0.118E-01
DAV:  26    -0.243861788172E+03   -0.14806E-03   -0.12638E-02 20832   0.640E-01    0.946E-02
DAV:  27    -0.243861991370E+03   -0.20320E-03   -0.13832E-03 22312   0.239E-01    0.519E-02
DAV:  28    -0.243862019876E+03   -0.28506E-04   -0.18855E-04 18896   0.111E-01    0.218E-02
DAV:  29    -0.243862030012E+03   -0.10136E-04   -0.68467E-05 13736   0.760E-02    0.761E-03
DAV:  30    -0.243862029776E+03    0.23625E-06   -0.20337E-05  7832   0.418E-02
   1 F= -.24386203E+03 E0= -.24386203E+03  d E =-.251904E-12  mag=     6.0000

S17, as DFT relaxed it:
P-1; a 6.036, b 9.446, c 11.091, α 108.8, β 92.2, γ 99.1
V 2i 0.373 0.216 0.540
V 2i 0.037 0.010 0.655
V 2i 0.125 0.284 0.966
V 2i 0.463 0.491 0.848
B 2i 0.961 0.456 0.808
B 2i 0.633 0.245 0.923
B 2i 0.547 0.046 0.688
B 2i 0.876 0.258 0.580
S 2i 0.281 0.355 0.395
S 2i 0.987 0.235 0.305
S 2i 0.260 0.131 0.080
S 2i 0.506 0.270 0.208
O 2i 0.702 0.965 0.627
O 2i 0.484 0.349 0.958
O 2i 0.799 0.532 0.867
O 2i 0.072 0.128 0.807
O 2i 0.024 0.153 0.546
O 2i 0.941 0.391 0.679
O 2i 0.145 0.441 0.877
O 2i 0.672 0.231 0.517
O 2i 0.355 0.054 0.623
O 2i 0.417 0.367 0.690
O 2i 0.829 0.271 0.997
O 2i 0.585 0.123 0.815
V has 5 or 6 S/O at 1.68–2.51 Å; B has 3 O at 1.33–1.41 Å; S–S contacts of 1.98–1.99 Å.

The relaxation of S17 on the coarser k-mesh, printed by the script:
step   energy/eV  volume/Å³  force/(eV/Å)  pressure/GPa  cycles
   1  -487.45194    590.604        0.8981         0.012      26
   2  -487.41975    601.115        0.8667        -0.999      17
   3  -487.66472     588.16        0.6597          0.16      14
   4  -487.68495    587.307        0.5071         0.303      17
   5  -487.70354    588.227        0.3832         0.237      16
   6  -487.72826    588.278        0.2646        -0.106      15
   7  -487.74131    587.539        0.2039         0.041      15
   8  -487.74385     587.39        0.1861         0.176      12
   9  -487.74755    587.878        0.1134         0.051      12
  10  -487.74742    588.214        0.0826        -0.051      12
  11  -487.75009    587.994        0.0643         0.027      12
  12  -487.75095    588.344        0.0471         0.014      12
  13  -487.75174    588.491        0.0182        -0.036      13

VASP's OSZICAR for S17, on the final 4×3×3 k-mesh:
       N       E                     dE             d eps       ncg     rms          rms(c)
DAV:   1     0.734327476465E+04    0.73433E+04   -0.14828E+05 18096   0.187E+03
DAV:   2     0.110985820826E+04   -0.62334E+04   -0.59003E+04 24864   0.110E+03
DAV:   3    -0.376318258460E+03   -0.14862E+04   -0.13740E+04 31668   0.630E+02
DAV:   4    -0.658262393872E+03   -0.28194E+03   -0.26949E+03 31872   0.351E+02
DAV:   5    -0.693810125307E+03   -0.35548E+02   -0.34348E+02 31512   0.114E+02
DAV:   6    -0.699147651027E+03   -0.53375E+01   -0.50945E+01 31704   0.300E+01    0.725E+01
DAV:   7    -0.491700589900E+03    0.20745E+03   -0.10768E+02 30384   0.916E+01    0.315E+01
DAV:   8    -0.488131041286E+03    0.35695E+01   -0.60274E+01 30944   0.439E+01    0.305E+01
DAV:   9    -0.488005186520E+03    0.12585E+00   -0.17296E+01 30600   0.287E+01    0.264E+01
DAV:  10    -0.486817793396E+03    0.11874E+01   -0.42581E+00 31336   0.176E+01    0.178E+01
DAV:  11    -0.487305111419E+03   -0.48732E+00   -0.47561E+00 31552   0.135E+01    0.125E+01
DAV:  12    -0.487589623498E+03   -0.28451E+00   -0.13149E+00 31544   0.910E+00    0.820E+00
DAV:  13    -0.487618070556E+03   -0.28447E-01   -0.52604E-01 31888   0.773E+00    0.481E+00
DAV:  14    -0.487651555622E+03   -0.33485E-01   -0.16779E-01 32016   0.373E+00    0.279E+00
DAV:  15    -0.487723252278E+03   -0.71697E-01   -0.13547E-01 31296   0.317E+00    0.165E+00
DAV:  16    -0.487735979027E+03   -0.12727E-01   -0.51097E-02 31616   0.128E+00    0.147E+00
DAV:  17    -0.487748980264E+03   -0.13001E-01   -0.69346E-02 31480   0.151E+00    0.984E-01
DAV:  18    -0.487755508307E+03   -0.65280E-02   -0.38857E-02 31920   0.114E+00    0.737E-01
DAV:  19    -0.487758716311E+03   -0.32080E-02   -0.10975E-02 32000   0.890E-01    0.457E-01
DAV:  20    -0.487760167252E+03   -0.14509E-02   -0.65740E-03 31904   0.511E-01    0.239E-01
DAV:  21    -0.487761076214E+03   -0.90896E-03   -0.15252E-03 31768   0.307E-01    0.133E-01
DAV:  22    -0.487761291378E+03   -0.21516E-03   -0.36409E-04 30944   0.146E-01    0.887E-02
DAV:  23    -0.487761324112E+03   -0.32734E-04   -0.70746E-05 18120   0.103E-01    0.555E-02
DAV:  24    -0.487761380347E+03   -0.56235E-04   -0.34976E-04 16896   0.109E-01    0.382E-02
DAV:  25    -0.487761414577E+03   -0.34230E-04   -0.13961E-04 19832   0.743E-02    0.291E-02
DAV:  26    -0.487761433378E+03   -0.18801E-04   -0.94020E-05 14320   0.652E-02    0.204E-02
DAV:  27    -0.487761438141E+03   -0.47630E-05   -0.17669E-04 17216   0.667E-02    0.141E-02
DAV:  28    -0.487761443503E+03   -0.53618E-05   -0.27089E-05 14824   0.545E-02
   1 F= -.48776144E+03 E0= -.48776144E+03  d E =-.232842E-14  mag=    11.9998

S18, as DFT relaxed it:
P-1; a 6.031, b 6.290, c 8.733, α 94.8, β 106.4, γ 109.2
V 2i 0.844 0.254 0.679
V 2i 0.971 0.163 0.356
B 2i 0.500 0.769 0.645
B 2i 0.613 0.662 0.321
S 2i 0.096 0.269 0.957
S 2i 0.242 0.034 0.933
O 2i 0.263 0.094 0.338
O 2i 0.867 0.803 0.390
O 2i 0.050 0.437 0.324
O 2i 0.455 0.569 0.701
O 2i 0.301 0.826 0.568
O 2i 0.563 0.247 0.722
V has 5 or 6 S/O at 1.70–2.48 Å; B has 3 O at 1.34–1.41 Å; S–S contacts of 1.98 Å.

The relaxation of S18 on the coarser k-mesh, printed by the script:
step   energy/eV  volume/Å³  force/(eV/Å)  pressure/GPa  cycles
   1  -243.71214    296.492        0.8683         0.017      54
   2  -243.69142    302.443        0.8096        -1.095      21
   3  -243.80976    295.207        0.5547         0.145      18
   4  -243.81074    294.526        0.4619         0.517      18
   5  -243.83813    294.738        0.3136         0.277      14
   6  -243.84402     294.53        0.1608         0.083      15
   7  -243.85123    294.539        0.0902         0.094      11
   8  -243.85173     294.64        0.0458         0.023      16
   9  -243.85217    294.419         0.011         0.031      16

VASP's OSZICAR for S18, on the final 4×4×3 k-mesh:
       N       E                     dE             d eps       ncg     rms          rms(c)
DAV:   1     0.352921425171E+04    0.35292E+04   -0.75610E+04 12520   0.183E+03
DAV:   2     0.448838989558E+03   -0.30804E+04   -0.29135E+04 17328   0.105E+03
DAV:   3    -0.221112612689E+03   -0.66995E+03   -0.62105E+03 21246   0.530E+02
DAV:   4    -0.335313698089E+03   -0.11420E+03   -0.10962E+03 22296   0.282E+02
DAV:   5    -0.348386248503E+03   -0.13073E+02   -0.12529E+02 21888   0.762E+01
DAV:   6    -0.350209011868E+03   -0.18228E+01   -0.17378E+01 22256   0.311E+01    0.515E+01
DAV:   7    -0.245956335384E+03    0.10425E+03   -0.51459E+01 21008   0.894E+01    0.217E+01
DAV:   8    -0.243693982571E+03    0.22624E+01   -0.25674E+01 21496   0.389E+01    0.183E+01
DAV:   9    -0.243914990957E+03   -0.22101E+00   -0.84090E+00 21720   0.244E+01    0.172E+01
DAV:  10    -0.243366593608E+03    0.54840E+00   -0.34142E+00 22016   0.153E+01    0.117E+01
DAV:  11    -0.243712353104E+03   -0.34576E+00   -0.23552E+00 21536   0.119E+01    0.743E+00
DAV:  12    -0.243730895152E+03   -0.18542E-01   -0.59411E-01 22496   0.934E+00    0.369E+00
DAV:  13    -0.243763385965E+03   -0.32491E-01   -0.16115E-01 21976   0.398E+00    0.192E+00
DAV:  14    -0.243807057293E+03   -0.43671E-01   -0.14458E-01 21568   0.354E+00    0.131E+00
DAV:  15    -0.243810272970E+03   -0.32157E-02   -0.17811E-02 20336   0.909E-01    0.127E+00
DAV:  16    -0.243811938353E+03   -0.16654E-02   -0.33467E-03 22104   0.562E-01    0.123E+00
DAV:  17    -0.243847915516E+03   -0.35977E-01   -0.31779E-01 21832   0.343E+00    0.148E+00
DAV:  18    -0.243851042253E+03   -0.31267E-02   -0.22206E-02 21792   0.103E+00    0.139E+00
DAV:  19    -0.243848954501E+03    0.20878E-02   -0.50231E-02 21808   0.193E+00    0.923E-01
DAV:  20    -0.243852842405E+03   -0.38879E-02   -0.41889E-02 22016   0.146E+00    0.587E-01
DAV:  21    -0.243857722163E+03   -0.48798E-02   -0.32604E-02 22216   0.116E+00    0.353E-01
DAV:  22    -0.243859545011E+03   -0.18228E-02   -0.94124E-03 22496   0.572E-01    0.255E-01
DAV:  23    -0.243860622850E+03   -0.10778E-02   -0.10323E-02 22240   0.641E-01    0.179E-01
DAV:  24    -0.243861528864E+03   -0.90601E-03   -0.13372E-02 21792   0.634E-01    0.144E-01
DAV:  25    -0.243861794535E+03   -0.26567E-03   -0.90438E-04 22136   0.204E-01    0.118E-01
DAV:  26    -0.243861930176E+03   -0.13564E-03   -0.13559E-02 20800   0.662E-01    0.958E-02
DAV:  27    -0.243862144055E+03   -0.21388E-03   -0.12280E-03 22299   0.226E-01    0.530E-02
DAV:  28    -0.243862171815E+03   -0.27760E-04   -0.16553E-04 18944   0.111E-01    0.202E-02
DAV:  29    -0.243862181105E+03   -0.92908E-05   -0.44200E-05 13000   0.654E-02    0.751E-03
DAV:  30    -0.243862180383E+03    0.72234E-06   -0.35606E-05  8288   0.473E-02
   1 F= -.24386218E+03 E0= -.24386218E+03  d E =-.753504E-15  mag=     6.0000

S19, as DFT relaxed it:
P1; a 6.025, b 8.548, c 12.060, α 80.3, β 81.1, γ 75.3
V 0.202 0.843 0.116
V 0.388 0.159 0.080
V 0.288 0.196 0.373
V 0.101 0.871 0.407
V 0.701 0.825 0.615
V 0.889 0.150 0.584
V 0.781 0.191 0.875
V 0.596 0.868 0.908
B 0.605 0.864 0.375
B 0.785 0.199 0.333
B 0.880 0.168 0.116
B 0.702 0.838 0.160
B 0.100 0.867 0.874
B 0.279 0.188 0.832
B 0.383 0.154 0.615
B 0.202 0.826 0.659
S 0.448 0.561 0.116
S 0.245 0.577 0.454
S 0.088 0.485 0.358
S 0.268 0.446 0.988
S 0.903 0.537 0.635
S 0.719 0.590 0.005
S 0.504 0.455 0.853
S 0.750 0.446 0.535
O 0.711 0.187 0.049
O 0.965 0.131 0.401
O 0.775 0.843 0.443
O 0.332 0.191 0.221
O 0.521 0.909 0.092
O 0.654 0.806 0.274
O 0.382 0.946 0.407
O 0.922 0.802 0.113
O 0.104 0.088 0.085
O 0.152 0.852 0.266
O 0.567 0.241 0.380
O 0.832 0.226 0.218
O 0.216 0.178 0.545
O 0.458 0.117 0.903
O 0.269 0.849 0.943
O 0.845 0.171 0.722
O 0.025 0.892 0.588
O 0.150 0.809 0.773
O 0.876 0.946 0.908
O 0.421 0.778 0.612
O 0.607 0.075 0.584
O 0.652 0.835 0.771
O 0.059 0.234 0.882
O 0.327 0.204 0.719
V has 5 or 6 S/O at 1.68–2.49 Å; B has 3 O at 1.34–1.42 Å; S–S contacts of 1.97–2.00 Å.

The relaxation of S19 on the coarser k-mesh, printed by the script:
step   energy/eV  volume/Å³  force/(eV/Å)  pressure/GPa  cycles
   1  -487.47236    590.137        1.0884             0      28
   2  -487.44465    598.141        1.0623        -0.738      20
   3  -487.65906    588.137        0.6483         0.189      16
   4  -487.68365    589.584        0.5862         0.091      16
   5  -487.72434    587.698        0.3762         0.259      16
   6  -487.72444    586.621        0.3496         0.087      15
   7  -487.74189    588.115        0.2315        -0.068      12
   8  -487.74211    586.725        0.2193         0.239      16
   9  -487.74865     587.44        0.1385         0.072      12
  10  -487.75025    587.643         0.094         -0.04      13
  11  -487.75202    587.466        0.0867         0.012      13
  12  -487.75249    587.693        0.0496         0.058      14
  13  -487.75305    588.045        0.0322         0.022      16

VASP's OSZICAR for S19, on the final 4×3×2 k-mesh:
       N       E                     dE             d eps       ncg     rms          rms(c)
DAV:   1     0.736468363046E+04    0.73647E+04   -0.14813E+05 13280   0.187E+03
DAV:   2     0.111067573375E+04   -0.62540E+04   -0.59232E+04 18304   0.111E+03
DAV:   3    -0.376635083309E+03   -0.14873E+04   -0.13752E+04 23368   0.632E+02
DAV:   4    -0.658563792586E+03   -0.28193E+03   -0.26937E+03 23440   0.350E+02
DAV:   5    -0.694031756002E+03   -0.35468E+02   -0.34295E+02 23296   0.114E+02
DAV:   6    -0.699255644204E+03   -0.52239E+01   -0.49947E+01 23272   0.296E+01    0.724E+01
DAV:   7    -0.491554092285E+03    0.20770E+03   -0.10968E+02 22384   0.914E+01    0.309E+01
DAV:   8    -0.487190880218E+03    0.43632E+01   -0.58023E+01 22728   0.426E+01    0.268E+01
DAV:   9    -0.488110293745E+03   -0.91941E+00   -0.17076E+01 22560   0.279E+01    0.266E+01
DAV:  10    -0.486833797213E+03    0.12765E+01   -0.51263E+00 23064   0.177E+01    0.185E+01
DAV:  11    -0.487718265572E+03   -0.88447E+00   -0.71047E+00 22920   0.153E+01    0.186E+01
DAV:  12    -0.487496339974E+03    0.22193E+00   -0.67513E+00 23176   0.127E+01    0.995E+00
DAV:  13    -0.487656384828E+03   -0.16004E+00   -0.80041E-01 23280   0.877E+00    0.618E+00
DAV:  14    -0.487713307501E+03   -0.56923E-01   -0.37150E-01 23488   0.575E+00    0.338E+00
DAV:  15    -0.487754611000E+03   -0.41303E-01   -0.95776E-02 23720   0.266E+00    0.209E+00
DAV:  16    -0.487777687435E+03   -0.23076E-01   -0.65466E-02 23304   0.235E+00    0.136E+00
DAV:  17    -0.487786020817E+03   -0.83334E-02   -0.37055E-02 23696   0.136E+00    0.103E+00
DAV:  18    -0.487792285133E+03   -0.62643E-02   -0.22717E-02 23576   0.106E+00    0.714E-01
DAV:  19    -0.487795435290E+03   -0.31502E-02   -0.14455E-02 23616   0.888E-01    0.484E-01
DAV:  20    -0.487796837405E+03   -0.14021E-02   -0.32953E-03 23408   0.526E-01    0.306E-01
DAV:  21    -0.487797551910E+03   -0.71451E-03   -0.21642E-03 23296   0.335E-01    0.173E-01
DAV:  22    -0.487797792008E+03   -0.24010E-03   -0.42422E-04 22736   0.206E-01    0.108E-01
DAV:  23    -0.487797980596E+03   -0.18859E-03   -0.42965E-04 17376   0.164E-01    0.697E-02
DAV:  24    -0.487798039014E+03   -0.58418E-04   -0.25383E-04 17560   0.101E-01    0.455E-02
DAV:  25    -0.487798077960E+03   -0.38946E-04   -0.14375E-04 12600   0.762E-02    0.321E-02
DAV:  26    -0.487798106072E+03   -0.28112E-04   -0.18230E-04 11768   0.679E-02    0.252E-02
DAV:  27    -0.487798119062E+03   -0.12990E-04   -0.65374E-05 11440   0.583E-02
   1 F= -.48779812E+03 E0= -.48779812E+03  d E =-.311084E-12  mag=    12.0001

S47, as DFT relaxed it:
P1; a 6.944, b 6.987, c 10.747, α 89.8, β 89.8, γ 89.3
V 0.529 0.192 0.581
V 0.827 0.532 0.701
V 0.187 0.490 0.955
V 0.491 0.831 0.831
V 0.526 0.188 0.080
V 0.821 0.524 0.206
V 0.185 0.507 0.453
V 0.468 0.838 0.329
B 0.460 0.747 0.598
B 0.553 0.283 0.847
B 0.736 0.554 0.972
B 0.277 0.470 0.720
B 0.459 0.737 0.097
B 0.548 0.281 0.349
B 0.730 0.557 0.468
B 0.272 0.463 0.222
S 0.948 0.891 0.687
S 0.157 0.995 0.793
S 0.015 0.172 0.913
S 0.910 0.109 0.556
S 0.860 0.014 0.035
S 0.155 0.028 0.280
S 0.908 0.983 0.391
S 0.037 0.860 0.147
O 0.643 0.366 0.959
O 0.362 0.373 0.830
O 0.651 0.654 0.579
O 0.369 0.661 0.708
O 0.518 0.085 0.895
O 0.930 0.520 0.514
O 0.079 0.506 0.767
O 0.500 0.941 0.645
O 0.304 0.365 0.605
O 0.663 0.309 0.733
O 0.357 0.711 0.981
O 0.712 0.661 0.857
O 0.642 0.366 0.457
O 0.355 0.373 0.335
O 0.653 0.650 0.084
O 0.362 0.653 0.206
O 0.510 0.086 0.399
O 0.933 0.518 0.021
O 0.074 0.499 0.271
O 0.491 0.936 0.144
O 0.301 0.355 0.109
O 0.655 0.303 0.234
O 0.344 0.727 0.486
O 0.693 0.659 0.353
V has 5 or 6 S/O at 1.88–2.66 Å; B has 4 O at 1.45–1.50 Å; S–S contacts of 1.98–2.11 Å.

The relaxation of S47 on the coarser k-mesh, printed by the script:
step   energy/eV  volume/Å³  force/(eV/Å)  pressure/GPa  cycles
   1   -485.9319    518.873        0.2075         0.753      23
   2  -485.95342    521.154        0.0719          0.01      11
   3  -485.95454    521.393        0.0358        -0.116      11

VASP's OSZICAR for S47, on the final 4×4×2 k-mesh:
       N       E                     dE             d eps       ncg     rms          rms(c)
DAV:   1     0.750891730832E+04    0.75089E+04   -0.14869E+05 18952   0.193E+03
DAV:   2     0.111213390065E+04   -0.63968E+04   -0.60782E+04 24760   0.112E+03
DAV:   3    -0.358666520192E+03   -0.14708E+04   -0.13560E+04 33224   0.621E+02
DAV:   4    -0.640644723650E+03   -0.28198E+03   -0.26830E+03 33176   0.350E+02
DAV:   5    -0.678417529808E+03   -0.37773E+02   -0.36335E+02 33376   0.119E+02
DAV:   6    -0.684524632252E+03   -0.61071E+01   -0.58060E+01 33104   0.318E+01    0.665E+01
DAV:   7    -0.490188858663E+03    0.19434E+03   -0.12423E+02 31968   0.836E+01    0.317E+01
DAV:   8    -0.486242889695E+03    0.39460E+01   -0.49352E+01 32400   0.385E+01    0.237E+01
DAV:   9    -0.485793657727E+03    0.44923E+00   -0.12123E+01 33656   0.204E+01    0.171E+01
DAV:  10    -0.485528592936E+03    0.26506E+00   -0.49596E+00 32056   0.157E+01    0.102E+01
DAV:  11    -0.485857166054E+03   -0.32857E+00   -0.26044E+00 32256   0.100E+01    0.406E+00
DAV:  12    -0.485945945547E+03   -0.88779E-01   -0.57620E-01 32952   0.544E+00    0.187E+00
DAV:  13    -0.485936083346E+03    0.98622E-02   -0.13114E-01 33088   0.229E+00    0.118E+00
DAV:  14    -0.485946048911E+03   -0.99656E-02   -0.29364E-02 32248   0.119E+00    0.580E-01
DAV:  15    -0.485945730621E+03    0.31829E-03   -0.12189E-02 32584   0.869E-01    0.292E-01
DAV:  16    -0.485947223609E+03   -0.14930E-02   -0.63205E-03 31832   0.436E-01    0.157E-01
DAV:  17    -0.485947258500E+03   -0.34891E-04   -0.65387E-04 32576   0.211E-01    0.106E-01
DAV:  18    -0.485947383469E+03   -0.12497E-03   -0.12907E-04 22232   0.102E-01    0.667E-02
DAV:  19    -0.485947431752E+03   -0.48282E-04   -0.13834E-04 22640   0.822E-02    0.431E-02
DAV:  20    -0.485947448652E+03   -0.16900E-04   -0.43077E-05 16344   0.695E-02    0.253E-02
DAV:  21    -0.485947462934E+03   -0.14282E-04   -0.40507E-05 15272   0.579E-02
   1 F= -.48594746E+03 E0= -.48594746E+03  d E =-.149657E-51  mag=    16.0004

S59, as DFT relaxed it:
P1; a 8.763, b 8.793, c 8.800, α 111.5, β 112.2, γ 104.5
V 0.916 0.736 0.510
V 0.370 0.844 0.820
V 0.270 0.797 0.174
V 0.471 0.653 0.479
V 0.416 0.237 0.513
V 0.864 0.345 0.816
V 0.775 0.295 0.174
V 0.971 0.154 0.488
B 0.177 0.449 0.451
B 0.242 0.971 0.540
B 0.600 0.054 0.726
B 0.074 0.619 0.265
B 0.678 0.949 0.450
B 0.741 0.472 0.537
B 0.097 0.557 0.726
B 0.575 0.122 0.265
S 0.421 0.452 0.844
S 0.792 0.697 0.974
S 0.473 0.328 0.998
S 0.074 0.225 0.978
S 0.021 0.963 0.874
S 0.352 0.366 0.155
S 0.017 0.924 0.093
S 0.575 0.729 0.010
O 0.442 0.088 0.633
O 0.179 0.817 0.350
O 0.211 0.576 0.640
O 0.200 0.554 0.357
O 0.170 0.098 0.503
O 0.226 0.719 0.922
O 0.045 0.552 0.069
O 0.343 0.418 0.490
O 0.916 0.571 0.289
O 0.196 0.896 0.647
O 0.496 0.797 0.344
O 0.532 0.874 0.705
O 0.941 0.593 0.638
O 0.682 0.321 0.349
O 0.716 0.075 0.642
O 0.703 0.057 0.357
O 0.673 0.601 0.501
O 0.726 0.219 0.921
O 0.543 0.054 0.070
O 0.843 0.915 0.484
O 0.418 0.075 0.290
O 0.691 0.390 0.638
O 0.996 0.292 0.344
O 0.025 0.376 0.701
V has 5 or 6 S/O at 1.89–2.67 Å; B has 4 O at 1.44–1.50 Å; S–S contacts of 1.98–2.11 Å.

The relaxation of S59 on the coarser k-mesh, printed by the script:
step   energy/eV  volume/Å³  force/(eV/Å)  pressure/GPa  cycles
   1  -485.86825    519.154        0.1983         0.757      23
   2   -485.8894    521.478        0.1116        -0.019      11
   3  -485.88957    521.713        0.0565        -0.148      12
   4  -485.89248    521.488         0.051        -0.034      10
   5   -485.8922     521.35        0.0336         0.025      11

VASP's OSZICAR for S59, on the final 3×3×4 k-mesh:
       N       E                     dE             d eps       ncg     rms          rms(c)
DAV:   1     0.750611212838E+04    0.75061E+04   -0.14869E+05 18024   0.193E+03
DAV:   2     0.111792352749E+04   -0.63882E+04   -0.60698E+04 23384   0.112E+03
DAV:   3    -0.359003048260E+03   -0.14769E+04   -0.13606E+04 31628   0.621E+02
DAV:   4    -0.640837800794E+03   -0.28183E+03   -0.26827E+03 31480   0.350E+02
DAV:   5    -0.678421580101E+03   -0.37584E+02   -0.36139E+02 31768   0.118E+02
DAV:   6    -0.684447201138E+03   -0.60256E+01   -0.57319E+01 31400   0.316E+01    0.664E+01
DAV:   7    -0.490215161430E+03    0.19423E+03   -0.12206E+02 30344   0.836E+01    0.318E+01
DAV:   8    -0.486152697573E+03    0.40625E+01   -0.50269E+01 30824   0.392E+01    0.236E+01
DAV:   9    -0.485757523267E+03    0.39517E+00   -0.12177E+01 31688   0.213E+01    0.171E+01
DAV:  10    -0.485514995604E+03    0.24253E+00   -0.45579E+00 31200   0.148E+01    0.111E+01
DAV:  11    -0.485776105441E+03   -0.26111E+00   -0.26336E+00 30816   0.107E+01    0.414E+00
DAV:  12    -0.485902666388E+03   -0.12656E+00   -0.65319E-01 31104   0.557E+00    0.186E+00
DAV:  13    -0.485886076843E+03    0.16590E-01   -0.11599E-01 31560   0.228E+00    0.128E+00
DAV:  14    -0.485896084262E+03   -0.10007E-01   -0.29279E-02 30824   0.115E+00    0.610E-01
DAV:  15    -0.485895588731E+03    0.49553E-03   -0.14073E-02 30848   0.930E-01    0.292E-01
DAV:  16    -0.485896937864E+03   -0.13491E-02   -0.65034E-03 29896   0.468E-01    0.149E-01
DAV:  17    -0.485897017224E+03   -0.79360E-04   -0.65526E-04 31368   0.205E-01    0.108E-01
DAV:  18    -0.485897122139E+03   -0.10491E-03   -0.70863E-05 17040   0.911E-02    0.686E-02
DAV:  19    -0.485897185139E+03   -0.63000E-04   -0.20110E-04 24784   0.869E-02    0.432E-02
DAV:  20    -0.485897195450E+03   -0.10311E-04   -0.33591E-05 15288   0.598E-02
   1 F= -.48589720E+03 E0= -.48589720E+03  d E =-.291826E-27  mag=    16.0001
